# Inelastic neutron scattering: Si3Sn2Se9O, polymorph F1-6

The nominal charges in Si3Sn2Se9O are Si +4, Sn +4, Se -2 and O -2.

Inelastic neutron scattering of polymorph F1-6: peaks of a powder's coherent one-phonon spectrum at 20 K, from the learned potential's phonons, averaged over Q from 2 to 10 1/Å
A peak is a bin, 1.31 meV wide, that stands over three combined standard errors above the dip between it and any higher one. The search starts after the first bin that lies wholly above 0.1 THz, and at most the ten highest are listed.
| Energy (meV) | THz | S (fm² per meV and atom) | Standard error of S over ten batches of directions |
| --- | --- | --- | --- |
| 4.6 | 1.11 | 0.3795 | ±0.0039 |
| 16.3 | 3.95 | 0.0703 | ±0.0007 |
| 21.6 | 5.21 | 0.0409 | ±0.0007 |
| 25.5 | 6.16 | 0.0682 | ±0.0007 |
| 29.4 | 7.11 | 0.0733 | ±0.0009 |
| 32.0 | 7.74 | 0.0304 | ±0.0006 |
| 35.9 | 8.69 | 0.0286 | ±0.0003 |
| 39.9 | 9.64 | 0.0240 | ±0.0005 |
| 45.1 | 10.90 | 0.0146 | ±0.0003 |
| 47.7 | 11.53 | 0.0123 | ±0.0002 |

Limits and warnings
The bars cover the sampling alone. Incoherent scattering, absorption, scattering by several phonons and the modes' widths are left out, as is which Q and E an instrument can reach.
No separate long-range electric term is added to the phonons, so the splitting of longitudinal from transverse optical modes is missing at Γ and rough near it.

Wall time and hardware
The phonons, the pair distributions and the neutron spectra together, in the learned potential, for F1-6 (45 atoms in the cell): 41 s on one H100 and 20 CPU cores, both shared with up to five other calculations.
